# Powder patterns and thermal motion: KY6AgAuBr21, polymorph F1

DFT here is VASP in r²SCAN+rVV10.

The nominal charges in KY6AgAuBr21 are K +1, Y +3, Ag +1, Au +1 and Br -1.

Conventional cell of ordering F1-1 at 300 K, from DFT's static cell and the learned potential's expansion by zero-point and thermal motion together
Polymorph F1 is an ensemble of orderings. Patterns were simulated for ordering F1-1 (P-1, 60 atoms) and ordering F1-3 (P1, 60 atoms), which stand for 91% and 9% of its weight at 300 K, each for itself and for any uncalculated orderings that are assigned to it. The drawn pattern is their sum with those weights. Each is a periodic ordering, so disorder within a crystal isn't included. The tables here are for ordering F1-1 alone.
| Space group | a (Å) | b | c | α (°) | β | γ |
| --- | --- | --- | --- | --- | --- | --- |
| P-1 | 11.084 | 12.204 | 15.883 | 81.5 | 83.0 | 75.9 |

Its highest X-ray peaks from 2θ = 3.1° to 70°, simulated for a wavelength of 1.5406 Å and lines 0.12° wide, each given by the reflection that adds the most at its top, and how far the learned potential's own cell would shift that
| h k l | d (Å) | 2θ (°) | Peak's height (highest = 100) | Shift in 2θ (°) |
| --- | --- | --- | --- | --- |
| 1 −1 1 | 6.461 | 13.69 | 67 | 0.06 |
| 1 1 −4 | 3.384 | 26.32 | 35 | 0.00 |
| 2 −2 2 | 3.231 | 27.59 | 35 | 0.12 |
| −3 1 2 | 2.926 | 30.53 | 100 | 0.04 |
| 2 1 5 | 2.892 | 30.89 | 71 | 0.08 |
| 1 4 −1 | 2.880 | 31.03 | 72 | 0.06 |

Mean square displacements in ordering F1-1 at 300 K, in the learned potential (Å²)
| K | Br | Y | Ag | Au |
| --- | --- | --- | --- | --- |
| 0.0764 | 0.0365 | 0.0255 | 0.0572 | 0.0401 |

Limits and warnings
Texture, absorption, anomalous scattering and diffuse scattering are left out.
Each ordering is periodic, so lines that come only from its order would be weaker, broader or absent in a disordered sample.
With the force constants interpolated between the supercell's own wave vectors, ordering F1-3 has imaginary modes down to 0.02i THz, which are left out of any sum that meets them. They may be artefacts of that interpolation.
In ordering F1-1 50% of the rms force at 600 K isn't harmonic, so its values at that temperature and above are rough.
For Ag in ordering F1-1 69% of the rms force isn't harmonic at 300 K, so that element's motion is rough from there.
In ordering F1-3 63% of the rms force at 600 K isn't harmonic, so its values at that temperature and above are rough.
For Ag in ordering F1-3 76% of the rms force isn't harmonic at 300 K, so that element's motion is rough from there.
No separate long-range electric term is added to the phonons, so the splitting of longitudinal from transverse optical modes is missing at Γ and rough near it.
